# A search for the first reaction for F1-1: MgGa2Ge20

Its self-consistent runs, the preliminary ones and those for corrections included. Energies and band edges depend on the cutoff and k-points, and different programs and functionals share no zero
| Program | Functional | Cutoff (eV) | Cell | Å³/atom | k-points | Energy (eV) | Pressure (GPa) | Largest force (eV/Å) |
| --- | --- | --- | --- | --- | --- | --- | --- | --- |
| VASP | r2scan+rvv10 (spin) | 500 | Mg2Ge1 | 21.499 | 8 | −22.41037 |  | 0.0000 |
| VASP | r2scan+rvv10 | 600 | Mg2Ge1 | 21.226 | 8 | −22.41525 | −0.014 | 0.0000 |
| VASP | r2scan+rvv10 | 600 | Mg2Ge1 | 21.226 | 20 | −22.55773 | 0.095 | 0.0000 |
| VASP | r2scan+rvv10 (spin) | 500 | Ga1As1 | 22.824 | 10 | −26.09671 |  | 0.0000 |
| VASP | r2scan+rvv10 | 600 | Ga1As1 | 22.539 | 10 | −26.10162 | 0.023 | 0.0000 |
| VASP | r2scan+rvv10 | 600 | Ga1As1 | 22.539 | 22 | −26.15671 | −0.067 | 0.0000 |
| VASP | r2scan+rvv10 (spin) | 500 | Ga2As2 | 22.819 | 10 | −52.19203 |  | 0.0475 |
| VASP | r2scan+rvv10 | 600 | Ga2As2 | 22.532 | 10 | −52.20165 | −0.036 | 0.0053 |
| VASP | r2scan+rvv10 | 600 | Ga2As2 | 22.532 | 30 | −52.26411 | −0.038 | 0.0019 |
| VASP | r2scan+rvv10 (spin) | 500 | Ga8As8 | 21.123 | 4 | −206.73800 |  | 0.0696 |
| VASP | r2scan+rvv10 | 600 | Ga8As8 | 20.808 | 4 | −206.79068 | −0.033 | 0.0114 |
| VASP | r2scan+rvv10 | 600 | Ga8As8 | 20.808 | 15 | −206.88323 | −0.048 | 0.0316 |
| VASP | r2scan+rvv10 (spin) | 500 | Mg24As16 | 23.670 | 3 | −356.75130 |  | 0.0248 |
| VASP | r2scan+rvv10 | 600 | Mg24As16 | 23.324 | 3 | −356.80963 | 0.010 | 0.0025 |
| VASP | r2scan+rvv10 | 600 | Mg24As16 | 23.324 | 4 | −356.83126 | 0.024 | 0.0031 |
| VASP | r2scan+rvv10 (spin) | 500 | Mg1Ga2As2 | 21.178 | 8 | −56.66093 |  | 0.0571 |
| VASP | r2scan+rvv10 | 600 | Mg1Ga2As2 | 20.918 | 14 | −56.67776 | −0.026 | 0.0142 |
| VASP | r2scan+rvv10 | 600 | Mg1Ga2As2 | 20.918 | 35 | −56.68622 | 0.008 | 0.0661 |
| VASP | r2scan+rvv10 | 600 | Mg1Ga2As2 | 20.918 | 50 | −56.69513 | 0.052 | 0.0984 |
